# Phonons of AgO in DFT: LiAgH2O2

Calculated with VASP (r²SCAN+rVV10) and phonopy.

## The displacements

| Run | Atom | Displacement (Å) | Energy above the undisplaced cell (meV) | Restoring force over displacement (eV/Å²) | Electronic steps |
| --- | --- | --- | --- | --- | --- |
| 1 | Ag 1 | −0.0176 0.0000 −0.0095 | 3.11 | 12.384 | 12 |
| 2 | Ag 1 | −0.0130 0.0121 0.0092 | 1.08 | 2.200 | 12 |
| 3 | Ag 1 | 0.0130 0.0121 −0.0092 | 2.04 | 6.993 | 12 |
| 4 | Ag 25 | −0.0176 0.0000 −0.0095 | 4.57 | 19.660 | 13 |
| 5 | Ag 25 | −0.0130 0.0121 0.0092 | 6.09 | 27.227 | 13 |
| 6 | Ag 25 | 0.0130 0.0121 −0.0092 | 4.33 | 18.442 | 13 |
| 7 | O 49 | −0.0176 0.0000 −0.0095 | 2.88 | 11.936 | 13 |
| 8 | O 49 | −0.0130 0.0121 0.0092 | 2.14 | 7.263 | 13 |
| 9 | O 49 | 0.0130 0.0121 −0.0092 | 3.44 | 12.752 | 12 |
| 10 | O 49 | 0.0176 0.0000 0.0095 | 3.17 | 11.855 | 13 |
| 11 | O 49 | 0.0130 −0.0121 −0.0092 | 2.01 | 7.053 | 13 |
| 12 | O 49 | −0.0130 −0.0121 0.0092 | 3.11 | 13.504 | 13 |
| 13 | Ag 1 | 0.0176 0.0000 0.0095 | 3.11 | 12.388 | 12 |
| 14 | Ag 1 | 0.0130 −0.0121 −0.0092 | 1.08 | 2.196 | 12 |
| 15 | Ag 1 | −0.0130 −0.0121 0.0092 | 2.04 | 7.005 | 12 |
| 16 | Ag 25 | 0.0176 0.0000 0.0095 | 4.57 | 19.658 | 13 |
| 17 | Ag 25 | 0.0130 −0.0121 −0.0092 | 6.09 | 27.322 | 11 |
| 18 | Ag 25 | −0.0130 −0.0121 0.0092 | 4.33 | 18.434 | 13 |

## The run that the report quotes

```
DAV:   5    -0.119613338849E+04    0.75889E-02   -0.34010E-02 16312   0.133E+00    0.443E-01
DAV:   6    -0.119613289640E+04    0.49209E-03   -0.15760E-02 16408   0.586E-01    0.208E-01
DAV:   7    -0.119613264153E+04    0.25487E-03   -0.24069E-03 16536   0.311E-01    0.881E-02
DAV:   8    -0.119613261946E+04    0.22072E-04   -0.53592E-04 17592   0.109E-01    0.417E-02
DAV:   9    -0.119613268685E+04   -0.67389E-04   -0.12871E-04 16696   0.443E-02    0.247E-02
DAV:  10    -0.119613273444E+04   -0.47596E-04   -0.27656E-05 12872   0.268E-02    0.883E-03
DAV:  11    -0.119613273296E+04    0.14844E-05   -0.49185E-06  6760   0.153E-02
   1 F= -.11961327E+04 E0= -.11961327E+04  d E =-.311022E-08
```

```
  FREE ENERGIE OF THE ION-ELECTRON SYSTEM (eV)
  ---------------------------------------------------
  free  energy   TOTEN  =     -1196.13273296 eV

  energy  without entropy=    -1196.13273296  energy(sigma->0) =    -1196.13273296
 POSITION                                       TOTAL-FORCE (eV/Angst)
 -----------------------------------------------------------------------------------
     -6.27969      0.55887     -3.83436         0.048598     -0.061445      0.017997
     -6.27969      4.03278     -3.83436        -0.009191     -0.015006     -0.003521
     -6.27969      7.50669     -3.83436        -0.006560     -0.011179     -0.001352
     -6.27969     10.98059     -3.83436        -0.006837     -0.011475     -0.001466
     -0.49476      7.50669     -3.80563        -0.006651     -0.012176     -0.001117
     -0.49476     10.98059     -3.80563        -0.006509     -0.011739     -0.001651
     -7.92841      7.50669      1.43017        -0.006094     -0.010910     -0.001462
     -0.49476      4.03278     -3.80563        -0.006529     -0.011465     -0.001760
     -2.14349      7.50669      1.45890        -0.004310     -0.011459      0.001645
     -2.14349     10.98059      1.45890        -0.003673     -0.012109     -0.002037
      5.29016      7.50669     -3.77691        -0.007990     -0.012051     -0.001186
     -2.14349      4.03278      1.45890        -0.006491     -0.011239     -0.001868
     -8.60201      2.29583     -4.14862         0.139456     -0.069623     -0.093378
     -8.60201      5.76973     -4.14862         0.006584     -0.009360      0.002202
     -8.60201      9.24364     -4.14862         0.006432     -0.010782      0.001507
     -8.60201     12.71755     -4.14862         0.006110     -0.011589      0.000632
     -2.81708      9.24364     -4.11989         0.006963     -0.011807      0.001835
    -10.25073      5.76973      1.11591         0.006846     -0.012005      0.002347
     -2.81708      2.29583     -4.11989         0.006215     -0.011820      0.000764
     -2.81708      5.76973     -4.11989         0.006067     -0.011258      0.001467
     -4.46580      9.24364      1.14464         0.008589     -0.013050      0.001711
      2.96785      5.76973     -4.09117         0.006363     -0.011400      0.001099
      2.96785      9.24364     -4.09117         0.006221     -0.010859      0.001489
     -4.46580      5.76973      1.14464         0.006721     -0.009116      0.005523
     -9.42637      2.91504     -1.51635         0.008755      0.012302      0.004934
     -9.42637      6.38894     -1.51635         0.006508      0.012081      0.001529
     -9.42637      9.86285     -1.51635         0.004999      0.011680      0.002346
     -1.99272      6.38894     -6.75216         0.009339      0.011336      0.001335
     -3.64144      9.86285     -1.48763         0.006191      0.011285      0.002343
     -3.64144     13.33676     -1.48763         0.006285      0.011984      0.001494
     -3.64144      2.91504     -1.48763         0.006711      0.012478      0.001963
     -3.64144      6.38894     -1.48763         0.006254      0.011671      0.001790
     -7.77765      2.91504     -6.78089         0.060584     -0.037466      0.018783
     -7.77765      6.38894     -6.78089         0.006161      0.011859      0.001794
     -7.77765      9.86285     -6.78089         0.006435      0.012227      0.001942
    -15.21130      6.38894     -1.54508         0.003361      0.008124     -0.000378
      0.32960      8.12590     -6.43790        -0.004169      0.009883     -0.001789
     -7.10405      4.65199     -1.20209        -0.006263      0.013603      0.002008
     -7.10405      8.12590     -1.20209        -0.007009      0.011921     -0.001801
     -7.10405     11.59980     -1.20209        -0.006448      0.011326     -0.002152
     -1.31912      8.12590     -1.17337        -0.006196      0.010861     -0.001393
     -1.31912     11.59980     -1.17337        -0.006892      0.011613     -0.002082
     -1.31912      1.17808     -1.17337        -0.006873      0.011051     -0.002501
     -1.31912      4.65199     -1.17337        -0.006185      0.010954     -0.001221
    -12.88898      8.12590     -1.23082         0.142244     -0.051573     -0.107913
     -5.45533      4.65199     -6.46663        -0.007162      0.011013     -0.002371
     -5.45533      8.12590     -6.46663        -0.006699      0.012162     -0.001798
    -12.88898      4.65199     -1.23082        -0.006590      0.013655     -0.001070
     -3.31184      8.68477     -7.92553         0.003271      0.000351     -0.002914
    -10.74549      5.21086     -2.68972         0.001622     -0.001256     -0.000542
    -10.74549      8.68477     -2.68972         0.003071     -0.000055     -0.002866
     -3.31184      5.21086     -7.92553        -0.000025      0.000072     -0.000112
     -4.96057      8.68477     -2.66099        -0.000666     -0.000114      0.000223
     -4.96057     12.15867     -2.66099         0.000406      0.000071      0.000503
     -4.96057      1.73695     -2.66099        -0.000389      0.001922      0.000718
     -4.96057      5.21086     -2.66099        -0.002667     -0.000825     -0.000553
     -6.60929      8.68477      2.60354        -0.000196      0.002263      0.001096
      0.82436      5.21086     -2.63227         0.000257     -0.000200      0.000353
      0.82436      8.68477     -2.63227        -0.000338     -0.000177      0.000299
     -6.60929      5.21086      2.60354        -0.001851     -0.000046     -0.000256
      0.00000      0.00000      0.00000         0.002751      0.003472      0.002027
      0.00000      3.47391      0.00000         0.021105     -0.011268      0.003377
      0.00000      6.94781      0.00000         0.000490     -0.000183     -0.000191
      0.00000     10.42172      0.00000         0.000261      0.000177     -0.000355
     -4.13621      6.94781     -5.29326         0.000157     -0.000046      0.000075
     -4.13621     10.42172     -5.29326         0.000259      0.000449     -0.000333
    -11.56985      6.94781     -0.05745         0.021849     -0.011636      0.003500
     -4.13621      3.47391     -5.29326         0.002410      0.003525      0.002513
     -5.78493      6.94781     -0.02873        -0.000863      0.000781     -0.000390
     -5.78493     10.42172     -0.02873        -0.000607      0.000069      0.000187
      1.64872      6.94781     -5.26453        -0.000588      0.000075      0.000036
     -5.78493      3.47391     -0.02873        -0.000955      0.000835     -0.000551
     -7.01568      1.72481     -5.31677        -0.432835      0.267800      0.224398
     -7.02867      5.21086     -5.30762        -0.001567     -0.010024      0.002604
     -7.02867      8.68477     -5.30762         0.000934     -0.001403      0.000584
     -7.02867     12.15867     -5.30762        -0.001467     -0.009810      0.002192
     -1.24374      8.68477     -5.27890        -0.000120      0.001962     -0.001396
     -8.67739      5.21086     -0.04309         0.002313     -0.000691     -0.000870
     -8.67739      8.68477     -0.04309         0.001452     -0.001296      0.000255
     -1.24374      5.21086     -5.27890         0.001341     -0.001492      0.000533
     -2.89246      8.68477     -0.01436        -0.000755      0.002378     -0.001292
     -2.89246     12.15867     -0.01436         0.000291     -0.000935     -0.000091
     -2.89246      1.73695     -0.01436         0.001159     -0.000853     -0.000005
     -2.89246      5.21086     -0.01436         0.002557     -0.001047     -0.000861
     -0.41938      6.94781     -7.91116        -0.009890      0.009759     -0.009593
     -7.85303      3.47391     -2.67536         0.000607     -0.015290     -0.028418
     -7.85303      6.94781     -2.67536        -0.000111     -0.000995     -0.000830
     -7.85303     10.42172     -2.67536         0.000175     -0.001144     -0.000455
     -2.06810      6.94781     -2.64663         0.001837      0.000552     -0.000227
     -2.06810     10.42172     -2.64663         0.001240      0.000863      0.000063
     -9.50175      6.94781      2.58918         0.000257     -0.000018      0.000502
     -2.06810      3.47391     -2.64663         0.001351      0.000232      0.000836
     -3.71682      6.94781      2.61790         0.000804     -0.015669     -0.028385
      3.71682      3.47391     -2.61790        -0.010647      0.009926     -0.009365
      3.71682      6.94781     -2.61790        -0.000800     -0.001398     -0.000509
     -3.71682      3.47391      2.61790        -0.000564     -0.000770     -0.000733
 -----------------------------------------------------------------------------------
    total drift:                               -0.001536      0.001431      0.000553
```

## Frequencies at the wave vectors that the supercell holds, in THz

(−0.250, 0.333, −0.167): 1.36 1.58 1.85 2.23 2.38 2.65 3.48 3.78 4.02 4.57 5.20 6.32 8.29 9.71 10.59 11.47 12.59 13.54 13.85 14.79 15.55 15.71 15.93 16.26

(0.000, −0.333, −0.333): 1.42 1.61 1.88 2.11 2.44 2.91 2.92 3.32 3.80 4.74 4.82 6.22 9.06 9.76 9.87 10.29 13.69 14.13 14.15 14.32 15.28 15.62 15.68 16.10

(−0.250, 0.000, 0.500): 1.44 1.57 1.95 2.11 2.12 2.52 2.74 3.63 3.95 4.48 5.19 6.31 9.07 10.11 10.34 10.99 13.40 13.57 14.14 14.46 14.76 15.67 16.13 16.20

(0.500, −0.333, −0.333): 1.77 1.77 2.03 2.03 2.62 2.62 3.36 3.36 4.53 4.53 5.88 5.88 8.84 8.84 11.49 11.49 12.86 12.86 14.27 14.27 15.40 15.40 16.19 16.19

(0.500, 0.000, 0.000): 1.90 1.90 2.04 2.04 3.06 3.06 3.68 3.68 4.35 4.35 5.07 5.07 9.60 9.60 10.97 10.97 12.90 12.90 14.32 14.32 15.45 15.45 16.20 16.20
